# Searches of neighbouring compositions: NaB4SbF16

DFT here is VASP in r²SCAN+rVV10. “The potential” is a learned interatomic potential.

NaB3SbF13, as DFT relaxed it:
P1; a 4.517, b 6.617, c 8.485, α 70.0, β 84.9, γ 76.6
Na 0.601 0.322 0.735
B 0.838 0.078 0.470
B 0.046 0.656 0.474
B 0.080 0.067 0.990
Sb 0.250 0.481 0.120
F 0.827 0.560 0.059
F 0.739 0.041 0.633
F 0.936 0.697 0.317
F 0.100 0.876 0.475
F 0.978 0.253 0.412
F 0.627 0.083 0.364
F 0.163 0.185 0.830
F 0.845 0.595 0.601
F 0.329 0.518 0.498
F 0.244 0.842 0.027
F 0.348 0.524 0.887
F 0.174 0.144 0.111
F 0.772 0.080 0.001
Na has 7 F at 2.23–2.59 Å; B has 4 F at 1.36–1.56 Å; Sb has 3 F at 1.92–2.24 Å.

The relaxation of NaB3SbF13 on the coarser k-mesh, printed by the script:
step   energy/eV  volume/Å³  force/(eV/Å)  pressure/GPa  cycles
   1  -140.09835    244.229         0.778          1.06      10
   2  -140.11189    239.372         0.784         1.293      12
   3  -140.14353    231.915        0.3331          0.23      12
   4  -140.14597    231.819        0.1398          -0.1      11
   5   -140.1535    233.594        0.0747        -0.079      12
   6  -140.15272    232.581        0.1483        -0.086      11
   7  -140.15632    231.509        0.1013        -0.028      11
   8  -140.15674    231.906        0.0615        -0.132       9
   9  -140.15302    230.598         0.131         0.023      10
  10   -140.1569    231.266        0.0329         0.003      13
  11  -140.15702    230.989        0.0436         0.004      11
  12  -140.15752    231.472         0.025        -0.016      11
  13  -140.15757    231.784        0.0131        -0.022      11

VASP's OSZICAR for NaB3SbF13, on the final 5×4×3 k-mesh:
       N       E                     dE             d eps       ncg     rms          rms(c)
DAV:   1    -0.140188323922E+03   -0.14019E+03   -0.34612E+00  9152   0.211E+01    0.146E+00
DAV:   2    -0.140159077856E+03    0.29246E-01   -0.21905E-01  9104   0.597E+00    0.840E-01
DAV:   3    -0.140158163771E+03    0.91409E-03   -0.70912E-02  9760   0.224E+00    0.394E-01
DAV:   4    -0.140157912954E+03    0.25082E-03   -0.84093E-03 10140   0.121E+00    0.189E-01
DAV:   5    -0.140157634637E+03    0.27832E-03   -0.13031E-03  8988   0.318E-01    0.395E-02
DAV:   6    -0.140157610469E+03    0.24167E-04   -0.25216E-04 10388   0.199E-01    0.223E-02
DAV:   7    -0.140157592398E+03    0.18071E-04   -0.54989E-05  7352   0.757E-02    0.115E-02
DAV:   8    -0.140157582013E+03    0.10385E-04   -0.17835E-05  5820   0.790E-02    0.610E-03
DAV:   9    -0.140157580243E+03    0.17697E-05   -0.14351E-05  5064   0.448E-02
   1 F= -.14015758E+03 E0= -.14015758E+03  d E =-.289802E-11

NaB6SbF22, as DFT relaxed it:
P1; a 6.611, b 7.036, c 9.232, α 102.6, β 107.5, γ 103.0
Na 0.977 0.768 0.204
B 0.871 0.570 0.489
B 0.565 0.907 0.373
B 0.141 0.665 0.878
B 0.233 0.103 0.625
B 0.529 0.610 0.852
B 0.473 0.252 0.141
Sb 0.890 0.187 0.983
F 0.716 0.630 0.530
F 0.421 0.089 0.718
F 0.703 0.886 0.298
F 0.128 0.734 0.749
F 0.952 0.057 0.145
F 0.014 0.465 0.838
F 0.001 0.442 0.150
F 0.111 0.795 0.998
F 0.891 0.389 0.485
F 0.634 0.040 0.514
F 0.261 0.244 0.029
F 0.006 0.697 0.445
F 0.069 0.102 0.677
F 0.358 0.781 0.308
F 0.385 0.463 0.715
F 0.439 0.146 0.243
F 0.677 0.545 0.952
F 0.601 0.452 0.216
F 0.627 0.789 0.830
F 0.203 0.098 0.477
F 0.385 0.669 0.952
F 0.575 0.150 0.041
Na has 7 F at 2.24–2.46 Å; B has 3 or 4 F at 1.30–1.57 Å; Sb has 4 F at 1.91–2.28 Å.

The relaxation of NaB6SbF22 on the coarser k-mesh, printed by the script:
step   energy/eV  volume/Å³  force/(eV/Å)  pressure/GPa  cycles
   1  -223.30769     398.27        0.7642         0.801       8
   2  -223.33036    390.355        0.7758          1.07      11
   3  -223.37015    380.669         0.188         0.257      12
   4  -223.37082    381.385        0.1667        -0.113      10
   5  -223.37583    382.997        0.1067        -0.147      11
   6  -223.37763     381.79        0.0574         -0.01      12
   7   -223.3804    380.263        0.0548        -0.019      12
   8  -223.37833    377.758        0.2651        -0.085      13
   9  -223.38346    379.129          0.09         0.094       9
  10  -223.38276     381.99        0.1746        -0.232      11
  11  -223.38558    381.191         0.049        -0.053      10
  12  -223.38172    380.611        0.2086        -0.119      11
  13  -223.38451    380.394        0.1205        -0.093      11
  14  -223.38447    379.597        0.1381         0.084      10
  15  -223.38558    379.785        0.0389        -0.002      10

VASP's OSZICAR for NaB6SbF22, on the final 4×4×3 k-mesh:
       N       E                     dE             d eps       ncg     rms          rms(c)
DAV:   1    -0.223451567209E+03   -0.22345E+03   -0.54933E+00 11672   0.204E+01    0.188E+00
DAV:   2    -0.223385883664E+03    0.65684E-01   -0.36571E-01 11984   0.578E+00    0.100E+00
DAV:   3    -0.223387119483E+03   -0.12358E-02   -0.11673E-01 12624   0.188E+00    0.479E-01
DAV:   4    -0.223387935891E+03   -0.81641E-03   -0.12354E-02 13216   0.120E+00    0.199E-01
DAV:   5    -0.223387666056E+03    0.26983E-03   -0.20463E-03 12364   0.315E-01    0.465E-02
DAV:   6    -0.223387675327E+03   -0.92710E-05   -0.40533E-04 13480   0.198E-01    0.316E-02
DAV:   7    -0.223387672924E+03    0.24031E-05   -0.54908E-05  8280   0.857E-02
   1 F= -.22338767E+03 E0= -.22338767E+03  d E =-.689842E-29

Na2B4SbF17, as DFT relaxed it:
P1; a 4.685, b 4.869, c 13.717, α 88.9, β 88.6, γ 85.1
Na 0.184 0.632 0.950
Na 0.488 0.430 0.567
B 0.920 0.864 0.633
B 0.991 0.362 0.399
B 0.183 0.134 0.780
B 0.615 0.090 0.015
Sb 0.031 0.846 0.212
F 0.212 0.257 0.456
F 0.764 0.110 0.107
F 0.316 0.900 0.820
F 0.343 0.257 0.710
F 0.349 0.993 0.038
F 0.583 0.352 0.975
F 0.777 0.906 0.956
F 0.762 0.030 0.570
F 0.808 0.555 0.446
F 0.652 0.737 0.240
F 0.064 0.315 0.847
F 0.201 0.811 0.604
F 0.134 0.503 0.315
F 0.080 0.563 0.115
F 0.795 0.632 0.662
F 0.922 0.037 0.727
F 0.844 0.158 0.359
Na has 6 F at 2.23–2.34 Å; B has 4 F at 1.36–1.55 Å; Sb has 4 F at 1.92–2.25 Å.

The relaxation of Na2B4SbF17 on the coarser k-mesh, printed by the script:
step   energy/eV  volume/Å³  force/(eV/Å)  pressure/GPa  cycles
   1  -180.92316    326.768        0.7295         0.925      11
   2  -180.93851    320.275        0.7396         1.241      12
   3  -180.96623    311.299        0.2383        -0.062      13
   4  -180.97082    315.396        0.2587        -0.386      13
   5  -180.97922    316.469        0.0986          0.13      13
   6  -180.98528    313.744        0.0753         0.075      10
   7  -180.98667    312.071        0.1065        -0.079      10
   8  -180.98773    313.253        0.0473        -0.073      11
   9  -180.98819    312.642        0.0379        -0.012      11
  10    -180.989    311.635        0.0342         0.023      10

VASP's OSZICAR for Na2B4SbF17, on the final 5×5×2 k-mesh:
       N       E                     dE             d eps       ncg     rms          rms(c)
DAV:   1    -0.181021355049E+03   -0.18102E+03   -0.40395E+00 10120   0.200E+01    0.162E+00
DAV:   2    -0.180992688194E+03    0.28667E-01   -0.46067E-01  9256   0.690E+00    0.922E-01
DAV:   3    -0.180991265166E+03    0.14230E-02   -0.11867E-01 10832   0.249E+00    0.471E-01
DAV:   4    -0.180990739040E+03    0.52613E-03   -0.10436E-02 11432   0.124E+00    0.205E-01
DAV:   5    -0.180989664847E+03    0.10742E-02   -0.27123E-03 11224   0.566E-01    0.707E-02
DAV:   6    -0.180989372500E+03    0.29235E-03   -0.11866E-03 10552   0.370E-01    0.369E-02
DAV:   7    -0.180989151834E+03    0.22067E-03   -0.13224E-04 11032   0.228E-01    0.208E-02
DAV:   8    -0.180988906233E+03    0.24560E-03   -0.18586E-04 10096   0.446E-01    0.223E-02
DAV:   9    -0.180988905536E+03    0.69677E-06   -0.37238E-04 10984   0.195E-01    0.167E-02
DAV:  10    -0.180988917222E+03   -0.11686E-04   -0.10088E-04  9080   0.103E-01    0.833E-03
DAV:  11    -0.180988922113E+03   -0.48913E-05   -0.42531E-06  4808   0.281E-02
   1 F= -.18098892E+03 E0= -.18098892E+03  d E =-.132964E-18

Na2B6SbF23, as DFT relaxed it:
P1; a 6.463, b 7.152, c 9.677, α 104.2, β 104.9, γ 100.6
Na 0.145 0.511 0.385
Na 0.850 0.296 0.820
B 0.615 0.909 0.497
B 0.097 0.827 0.706
B 0.002 0.742 0.135
B 0.517 0.268 0.487
B 0.360 0.408 0.084
B 0.368 0.501 0.823
Sb 0.627 0.043 0.102
F 0.182 0.886 0.147
F 0.713 0.368 0.597
F 0.251 0.992 0.737
F 0.462 0.055 0.502
F 0.798 0.001 0.625
F 0.190 0.246 0.993
F 0.339 0.336 0.505
F 0.001 0.714 0.270
F 0.532 0.243 0.345
F 0.518 0.394 0.817
F 0.032 0.694 0.570
F 0.566 0.359 0.109
F 0.380 0.558 0.001
F 0.332 0.502 0.215
F 0.965 0.565 0.024
F 0.153 0.399 0.750
F 0.664 0.892 0.367
F 0.011 0.788 0.808
F 0.424 0.687 0.809
F 0.798 0.815 0.081
F 0.487 0.740 0.505
F 0.723 0.092 0.939
F 0.904 0.213 0.242
Na has 6 or 7 F at 2.23–2.54 Å; B has 3 or 4 F at 1.31–1.56 Å; Sb has 3 F at 1.92–2.13 Å.

The relaxation of Na2B6SbF23 on the coarser k-mesh, printed by the script:
step   energy/eV  volume/Å³  force/(eV/Å)  pressure/GPa  cycles
   1  -236.40092     420.57        0.7768         0.858      11
   2  -236.42501    412.214        0.7846         1.128      12
   3  -236.47043     401.08        0.1819         0.209      12
   4  -236.46857    403.541        0.2048        -0.252      12
   5  -236.47496    406.043        0.0834        -0.086      10
   6  -236.47716    405.043        0.1023        -0.128      11
   7   -236.4804    402.808        0.0764         0.027      11
   8  -236.48011    404.068        0.0578         0.022      11
   9    -236.482    404.262        0.0128        -0.053      11

VASP's OSZICAR for Na2B6SbF23, on the final 4×4×3 k-mesh:
       N       E                     dE             d eps       ncg     rms          rms(c)
DAV:   1    -0.236533815071E+03   -0.23653E+03   -0.55553E+00 12392   0.195E+01    0.190E+00
DAV:   2    -0.236482595211E+03    0.51220E-01   -0.47009E-01 12872   0.596E+00    0.104E+00
DAV:   3    -0.236482120904E+03    0.47431E-03   -0.13470E-01 13632   0.207E+00    0.492E-01
DAV:   4    -0.236481978209E+03    0.14270E-03   -0.12729E-02 14544   0.109E+00    0.231E-01
DAV:   5    -0.236481884365E+03    0.93843E-04   -0.19680E-03 13704   0.320E-01    0.515E-02
DAV:   6    -0.236481839209E+03    0.45156E-04   -0.33362E-04 14600   0.190E-01    0.265E-02
DAV:   7    -0.236481804834E+03    0.34375E-04   -0.52167E-05  9400   0.690E-02    0.108E-02
DAV:   8    -0.236481780479E+03    0.24356E-04   -0.85081E-06  6840   0.590E-02    0.561E-03
DAV:   9    -0.236481778543E+03    0.19360E-05   -0.34318E-05  8248   0.467E-02
   1 F= -.23648178E+03 E0= -.23648178E+03  d E =-.536127E-33

The lowest states of the two searches for NaB5SbF19, in the potential:
group  atoms  Å³/atom  meV/atom
P1        52    13.60       0.0
P1        26    12.48       0.1
P1        52    12.72       0.1
P1        26    13.35       0.3
P1        26    13.35       0.3
P1        26    12.87       0.7
P1        26    12.96       0.8
P1        26    13.48       0.9
P1        26    13.66       0.9
P1        26    14.30       1.1
P1        26    13.17       1.5
P1        52    13.35       1.7

The lowest of them:
P1; a 8.323, b 8.706, c 10.620, α 104.9, β 91.8, γ 106.8
Na 0.875 0.336 0.352
Na 0.381 0.345 0.855
B 0.172 0.230 0.131
B 0.853 0.740 0.551
B 0.803 0.549 0.077
B 0.458 0.339 0.308
B 0.717 0.074 0.944
B 0.679 0.242 0.629
B 0.402 0.771 0.017
B 0.311 0.548 0.590
B 0.967 0.355 0.804
B 0.206 0.072 0.466
Sb 0.590 0.841 0.347
Sb 0.101 0.850 0.836
F 0.717 0.738 0.227
F 0.744 0.679 0.629
F 0.900 0.669 0.035
F 0.326 0.207 0.202
F 0.603 0.322 0.724
F 0.745 0.331 0.544
F 0.081 0.069 0.066
F 0.888 0.623 0.452
F 0.865 0.500 0.170
F 0.603 0.302 0.285
F 0.244 0.062 0.836
F 0.908 0.344 0.921
F 0.589 0.102 0.890
F 0.790 0.850 0.492
F 0.647 0.470 0.020
F 0.461 0.491 0.291
F 0.272 0.967 0.389
F 0.008 0.850 0.628
F 0.761 0.130 0.070
F 0.247 0.753 0.733
F 0.433 0.819 0.157
F 0.403 0.660 0.537
F 0.833 0.222 0.700
F 0.094 0.304 0.229
F 0.238 0.325 0.052
F 0.586 0.080 0.568
F 0.321 0.605 0.969
F 0.380 0.507 0.683
F 0.108 0.308 0.785
F 0.730 0.048 0.332
F 0.401 0.318 0.424
F 0.073 0.100 0.419
F 0.290 0.863 0.992
F 0.154 0.466 0.538
F 0.978 0.504 0.781
F 0.809 0.997 0.867
F 0.549 0.821 0.964
F 0.265 0.137 0.589
Na has 6 or 7 F at 2.26–2.69 Å; B has 3 or 4 F at 1.30–1.56 Å; Sb has 3 F at 1.89–2.20 Å.

The lowest states of the two searches for NaB3SbF13, in the potential:
group  atoms  Å³/atom  meV/atom
P1        18    13.57       0.0
P1        18    13.72       0.9
P1        18    12.95       1.4
P1        18    13.67       1.5
P1        18    14.04       1.5
P1        18    14.05       1.9
P1        36    13.00       2.0
P1        36    13.26       2.1
P1        18    13.77       2.1
P1        36    12.80       2.1
P1        18    13.12       2.2
P1        18    12.93       2.3

The lowest of them:
P1; a 4.645, b 6.621, c 8.687, α 70.3, β 85.1, γ 76.2
Na 0.588 0.330 0.735
B 0.838 0.080 0.466
B 0.038 0.652 0.476
B 0.093 0.068 0.988
Sb 0.241 0.477 0.119
F 0.835 0.556 0.063
F 0.753 0.061 0.624
F 0.940 0.689 0.323
F 0.082 0.872 0.477
F 0.980 0.248 0.397
F 0.622 0.080 0.371
F 0.191 0.169 0.834
F 0.839 0.591 0.597
F 0.314 0.516 0.506
F 0.228 0.839 0.036
F 0.338 0.525 0.894
F 0.189 0.148 0.104
F 0.791 0.101 0.992
Na has 6 F at 2.26–2.36 Å; B has 4 F at 1.35–1.54 Å; Sb has 3 F at 1.90–2.24 Å.

The lowest states of the two searches for Na2B6SbF23, in the potential:
group  atoms  Å³/atom  meV/atom
P1        32    13.14       0.0
P1        32    12.82       3.3
P1        64    13.36       3.6
P21       64    13.25       4.3
P1        64    13.37       4.6
P1        32    13.20       5.3
P1        32    14.14       5.7
P1        64    13.07       5.8
P1        32    13.14       6.0
P1        64    13.51       6.0
P1        32    13.79       6.1
P1        64    13.16       6.4

The lowest of them:
P1; a 6.524, b 7.257, c 9.827, α 104.4, β 104.7, γ 100.6
Na 0.149 0.511 0.382
Na 0.844 0.295 0.821
B 0.609 0.916 0.496
B 0.097 0.824 0.703
B 0.006 0.743 0.132
B 0.521 0.270 0.486
B 0.356 0.399 0.082
B 0.368 0.503 0.832
Sb 0.636 0.041 0.105
F 0.187 0.880 0.145
F 0.710 0.368 0.599
F 0.248 0.987 0.734
F 0.463 0.061 0.499
F 0.785 0.002 0.623
F 0.185 0.246 0.992
F 0.344 0.338 0.500
F 0.004 0.708 0.263
F 0.546 0.247 0.350
F 0.514 0.396 0.818
F 0.038 0.692 0.571
F 0.555 0.343 0.105
F 0.385 0.549 0.004
F 0.331 0.493 0.211
F 0.962 0.571 0.020
F 0.155 0.405 0.759
F 0.664 0.898 0.371
F 0.006 0.789 0.801
F 0.423 0.688 0.823
F 0.811 0.824 0.087
F 0.477 0.750 0.499
F 0.724 0.091 0.945
F 0.904 0.216 0.240
Na has 6 or 7 F at 2.25–2.57 Å; B has 3 or 4 F at 1.30–1.61 Å; Sb has 3 F at 1.90–2.11 Å.

The lowest states of the two searches for NaB5Sb2F22, in the potential:
group  atoms  Å³/atom  meV/atom
P1        60    13.89       0.0
P1        60    13.72       0.4
P1        60    13.86       1.4
P1        60    13.62       2.0
P1        30    13.81       2.8
P1        60    13.88       3.6
P1        30    13.18       4.4
P1        30    13.75       5.8
P1        30    14.04       6.8
P1        60    14.00       7.0
P1        60    13.78       7.1
P1        60    14.07       7.2

The lowest of them:
P1; a 8.443, b 9.858, c 10.974, α 96.7, β 104.7, γ 105.7
Na 0.013 0.237 0.429
Na 0.533 0.744 0.944
B 0.993 0.777 0.065
B 0.032 0.246 0.746
B 0.735 0.923 0.485
B 0.019 0.186 0.116
B 0.466 0.075 0.949
B 0.484 0.284 0.561
B 0.546 0.731 0.253
B 0.242 0.432 0.975
B 0.514 0.687 0.618
B 0.956 0.577 0.453
Sb 0.763 0.444 0.896
Sb 0.583 0.328 0.239
Sb 0.264 0.946 0.399
Sb 0.088 0.825 0.750
F 0.606 0.311 0.499
F 0.595 0.539 0.898
F 0.031 0.470 0.460
F 0.063 0.837 0.198
F 0.558 0.347 0.694
F 0.593 0.898 0.530
F 0.425 0.795 0.264
F 0.930 0.622 0.057
F 0.522 0.182 0.887
F 0.697 0.794 0.380
F 0.877 0.918 0.575
F 0.704 0.413 0.128
F 0.760 0.041 0.432
F 0.757 0.242 0.292
F 0.034 0.138 0.811
F 0.775 0.515 0.385
F 0.345 0.326 0.510
F 0.083 0.266 0.233
F 0.488 0.133 0.080
F 0.360 0.075 0.301
F 0.608 0.626 0.566
F 0.861 0.170 0.050
F 0.857 0.823 0.011
F 0.091 0.036 0.396
F 0.544 0.971 0.944
F 0.073 0.228 0.635
F 0.120 0.805 0.006
F 0.094 0.396 0.011
F 0.889 0.290 0.735
F 0.424 0.129 0.557
F 0.026 0.681 0.393
F 0.186 0.380 0.831
F 0.351 0.359 0.025
F 0.210 0.906 0.638
F 0.317 0.576 0.993
F 0.621 0.770 0.161
F 0.497 0.588 0.251
F 0.283 0.010 0.892
F 0.580 0.758 0.739
F 0.251 0.727 0.797
F 0.964 0.639 0.579
F 0.863 0.577 0.802
F 0.112 0.117 0.074
F 0.354 0.669 0.557
Na has 7 F at 2.21–2.58 Å; B has 3 or 4 F at 1.30–1.57 Å; Sb has 3 or 4 F at 1.89–2.27 Å.

The lowest states of the two searches for Na2B4SbF17, in the potential:
group  atoms  Å³/atom  meV/atom
P1        24    13.62       0.0
P1        24    14.01       0.3
P1        24    14.02       0.3
P1        48    14.04       0.3
P1        24    14.02       1.5
P1        24    14.01       1.5
P1        24    13.45       1.9
P1        48    14.03       1.9
P1        48    13.97       2.0
P1        24    13.47       2.6
P1        24    13.54       2.9
P1        48    13.93       3.5

The lowest of them:
P1; a 4.817, b 4.950, c 13.788, α 88.7, β 87.6, γ 84.3
Na 0.186 0.618 0.949
Na 0.493 0.438 0.570
B 0.921 0.874 0.635
B 0.002 0.380 0.400
B 0.176 0.129 0.780
B 0.617 0.060 0.011
Sb 0.018 0.851 0.211
F 0.223 0.297 0.456
F 0.773 0.093 0.097
F 0.304 0.900 0.821
F 0.336 0.244 0.710
F 0.372 0.948 0.040
F 0.558 0.314 0.970
F 0.779 0.886 0.951
F 0.779 0.048 0.572
F 0.806 0.555 0.447
F 0.649 0.770 0.244
F 0.058 0.312 0.846
F 0.192 0.807 0.605
F 0.123 0.531 0.316
F 0.055 0.563 0.120
F 0.785 0.654 0.661
F 0.927 0.036 0.728
F 0.885 0.166 0.361
Na has 6 F at 2.25–2.43 Å; B has 4 F at 1.36–1.54 Å; Sb has 4 F at 1.89–2.25 Å.

The lowest states of the two searches for NaB6SbF22, in the potential:
group  atoms  Å³/atom  meV/atom
P1        30    13.28       0.0
P1        60    13.01       3.3
P1        30    13.57       3.3
P1        30    13.01       3.8
P1        60    13.34       3.9
P1        30    13.48       4.4
P1        60    13.10       4.6
P1        30    14.08       4.8
P1        60    13.42       6.2
P1        30    13.51       6.6
P1        30    14.09       7.4
P1        30    13.79       7.7

The lowest of them:
P1; a 6.586, b 7.165, c 9.388, α 99.8, β 106.9, γ 103.6
Na 0.959 0.744 0.190
B 0.862 0.563 0.488
B 0.553 0.887 0.365
B 0.138 0.672 0.876
B 0.248 0.122 0.639
B 0.533 0.626 0.852
B 0.479 0.246 0.140
Sb 0.900 0.188 0.988
F 0.700 0.618 0.520
F 0.444 0.117 0.721
F 0.678 0.854 0.282
F 0.114 0.737 0.746
F 0.949 0.048 0.143
F 0.020 0.478 0.849
F 0.001 0.428 0.144
F 0.108 0.795 0.990
F 0.889 0.391 0.499
F 0.640 0.010 0.501
F 0.268 0.246 0.037
F 0.995 0.684 0.438
F 0.095 0.124 0.702
F 0.342 0.781 0.313
F 0.396 0.489 0.721
F 0.445 0.130 0.236
F 0.672 0.557 0.954
F 0.606 0.437 0.214
F 0.638 0.801 0.831
F 0.200 0.111 0.492
F 0.382 0.682 0.942
F 0.581 0.159 0.040
Na has 7 F at 2.31–2.49 Å; B has 3 or 4 F at 1.30–1.55 Å; Sb has 4 F at 1.89–2.26 Å.
